# A comparison of methods: Bi3SbW3I32 (part 1 of 2)

The nominal charges in Bi3SbW3I32 are Bi +3, Sb +5, W +6 and I -1.

VASP's OUTCAR for polymorph F1, relaxed in r2SCAN+D3(BJ)
  FREE ENERGIE OF THE ION-ELECTRON SYSTEM (eV)
  ---------------------------------------------------
  free  energy   TOTEN  =     -1161.27536401 eV
  energy  without entropy=    -1161.27536401  energy(sigma->0) =    -1161.27536401
 Edisp (eV)   -5.46880
  in kB      -1.35966    -0.67402    -1.24040     0.06104     0.16438    -0.08493
  external pressure =       -1.09 kB  Pullay stress =        0.00 kB
 VOLUME and BASIS-vectors are now :
 -----------------------------------------------------------------------------
  energy-cutoff  :      600.00
  volume of cell :     1709.96
      direct lattice vectors                 reciprocal lattice vectors
     7.557234540  0.012738726  0.000798809     0.132288059  0.019861927  0.018896398
    -2.118483578 14.129362573 -0.020442341    -0.000122069  0.070793751  0.025886595
    -1.408306616 -5.859689026 16.018230862    -0.000006753  0.000089356  0.062460961
  length of vectors
     7.557245319 14.287311758 17.114409220     0.135098855  0.075378286  0.062461025

VASP's OUTCAR for polymorph F1, relaxed in r2SCAN+D4
  FREE ENERGIE OF THE ION-ELECTRON SYSTEM (eV)
  ---------------------------------------------------
  free  energy   TOTEN  =     -1160.25597954 eV
  energy  without entropy=    -1160.25597954  energy(sigma->0) =    -1160.25597954
  Edisp (eV):   -4.40196
  in kB      -0.22816    -0.45582    -0.38163     0.01512    -0.04225    -0.02625
  external pressure =       -0.36 kB  Pullay stress =        0.00 kB
 VOLUME and BASIS-vectors are now :
 -----------------------------------------------------------------------------
  energy-cutoff  :      600.00
  volume of cell :     1723.48
      direct lattice vectors                 reciprocal lattice vectors
     7.558360273  0.003147686 -0.002631093     0.132302376  0.019230869  0.018833235
    -2.073794670 14.242272205  0.025310791    -0.000020189  0.070164471  0.025942766
    -1.417603362 -5.916150680 15.999641935     0.000021789 -0.000107835  0.062463455
  length of vectors
     7.558361386 14.392483543 17.117212980     0.135012724  0.074806955  0.062463552

VASP's OUTCAR for polymorph F1, relaxed in r2SCAN+rVV10
  FREE ENERGIE OF THE ION-ELECTRON SYSTEM (eV)
  ---------------------------------------------------
  free  energy   TOTEN  =     -1144.92047778 eV
  energy  without entropy=    -1144.92047778  energy(sigma->0) =    -1144.92047778
  in kB      -0.29421    -0.55930    -0.49985     0.01464    -0.03188    -0.03065
  external pressure =       -0.45 kB  Pullay stress =        0.00 kB
 VOLUME and BASIS-vectors are now :
 -----------------------------------------------------------------------------
  energy-cutoff  :      600.00
  volume of cell :     1679.45
      direct lattice vectors                 reciprocal lattice vectors
     7.505702758  0.006231942 -0.002954350     0.133222822  0.020133037  0.019079579
    -2.139609519 14.139794391  0.019277695    -0.000048378  0.070679367  0.026184164
    -1.379445971 -5.860036604 15.815549473     0.000024945 -0.000082391  0.063200561
  length of vectors
     7.505705926 14.300772215 16.922603385     0.136079718  0.075373641  0.063200620

VASP's OUTCAR for polymorph S35, relaxed in r2SCAN+D3(BJ)
  FREE ENERGIE OF THE ION-ELECTRON SYSTEM (eV)
  ---------------------------------------------------
  free  energy   TOTEN  =     -1161.05852727 eV
  energy  without entropy=    -1161.05852727  energy(sigma->0) =    -1161.05852727
 Edisp (eV)   -5.35168
  in kB      -0.58336    -0.35033    -0.73172     0.03135     0.01415    -0.06380
  external pressure =       -0.56 kB  Pullay stress =        0.00 kB
 VOLUME and BASIS-vectors are now :
 -----------------------------------------------------------------------------
  energy-cutoff  :      600.00
  volume of cell :     1745.33
      direct lattice vectors                 reciprocal lattice vectors
     7.583054909  0.006172516  0.006361450     0.131883157 -0.009368265 -0.003049360
     0.989667839 13.930545082  0.005079142    -0.000033505  0.071797919 -0.029726979
     0.868177938  6.842739844 16.525910258    -0.000050757 -0.000018460  0.060521349
  length of vectors
     7.583060090 13.965656251 17.907610990     0.132250634  0.077708658  0.060521373

VASP's OUTCAR for polymorph S35, relaxed in r2SCAN+D4
  FREE ENERGIE OF THE ION-ELECTRON SYSTEM (eV)
  ---------------------------------------------------
  free  energy   TOTEN  =     -1160.03954251 eV
  energy  without entropy=    -1160.03954251  energy(sigma->0) =    -1160.03954251
  Edisp (eV):   -4.30431
  in kB      -0.73971     0.61003    -0.48272    -0.09555     0.06801    -0.04267
  external pressure =       -0.20 kB  Pullay stress =        0.00 kB
 VOLUME and BASIS-vectors are now :
 -----------------------------------------------------------------------------
  energy-cutoff  :      600.00
  volume of cell :     1763.90
      direct lattice vectors                 reciprocal lattice vectors
     7.652412614 -0.015509488 -0.017672665     0.130651573 -0.009443201 -0.003044145
     1.000557719 13.831291431  0.037045552     0.000078688  0.072372993 -0.029441880
     0.879021979  6.784651860 16.680141538     0.000138251 -0.000170741  0.060013693
  length of vectors
     7.652448737 13.867483938 18.028624524     0.131027762  0.078132456  0.060014095

VASP's OUTCAR for polymorph S35, relaxed in r2SCAN+rVV10
  FREE ENERGIE OF THE ION-ELECTRON SYSTEM (eV)
  ---------------------------------------------------
  free  energy   TOTEN  =     -1144.66835455 eV
  energy  without entropy=    -1144.66835455  energy(sigma->0) =    -1144.66835455
  in kB      -0.52175    -0.61831    -0.62769     0.01695    -0.03549    -0.02626
  external pressure =       -0.59 kB  Pullay stress =        0.00 kB
 VOLUME and BASIS-vectors are now :
 -----------------------------------------------------------------------------
  energy-cutoff  :      600.00
  volume of cell :     1728.86
      direct lattice vectors                 reciprocal lattice vectors
     7.555997726  0.012465056  0.012483313     0.132366047 -0.009437600 -0.003196940
     0.993216145 13.932127015 -0.005549985    -0.000069328  0.071769660 -0.029701483
     0.881294604  6.797350975 16.422832035    -0.000100637  0.000031428  0.060883230
  length of vectors
     7.556018320 13.967486254 17.795788055     0.132740570  0.077672820  0.060883322

VASP's OUTCAR for polymorph F2, relaxed in r2SCAN+D3(BJ)
  FREE ENERGIE OF THE ION-ELECTRON SYSTEM (eV)
  ---------------------------------------------------
  free  energy   TOTEN  =     -1161.29042000 eV
  energy  without entropy=    -1161.29042000  energy(sigma->0) =    -1161.29042000
 Edisp (eV)   -5.47850
  in kB      -0.78282    -0.14995    -0.70744     0.09389     0.01941    -0.09034
  external pressure =       -0.55 kB  Pullay stress =        0.00 kB
 VOLUME and BASIS-vectors are now :
 -----------------------------------------------------------------------------
  energy-cutoff  :      600.00
  volume of cell :     1706.27
      direct lattice vectors                 reciprocal lattice vectors
     7.569191688 -0.007463148 -0.005222632     0.132157119  0.029791783  0.019190952
    -3.137581627 13.928732080 -0.016049851     0.000089044  0.071844507  0.026386569
    -1.011242357 -5.947152592 16.196129729     0.000042704  0.000080802  0.061775482
  length of vectors
     7.569197169 14.277753794 17.283108900     0.136825974  0.076536867  0.061775550

VASP's OUTCAR for polymorph F2, relaxed in r2SCAN+D4
  FREE ENERGIE OF THE ION-ELECTRON SYSTEM (eV)
  ---------------------------------------------------
  free  energy   TOTEN  =     -1160.28075394 eV
  energy  without entropy=    -1160.28075394  energy(sigma->0) =    -1160.28075394
  Edisp (eV):   -4.36276
  in kB      -0.58536    -0.61903    -0.63525     0.01734     0.01129     0.01426
  external pressure =       -0.61 kB  Pullay stress =        0.00 kB
 VOLUME and BASIS-vectors are now :
 -----------------------------------------------------------------------------
  energy-cutoff  :      600.00
  volume of cell :     1738.88
      direct lattice vectors                 reciprocal lattice vectors
     7.580682295  0.020806918  0.000043722     0.131834617  0.028971602  0.019363513
    -3.093360234 14.071750900  0.006754996    -0.000195052  0.071008858  0.026303425
    -1.065809403 -6.036485748 16.288223525    -0.000000273 -0.000029526  0.061383089
  length of vectors
     7.580710850 14.407744326 17.403486302     0.136362258  0.075724277  0.061383096

VASP's OUTCAR for polymorph F2, relaxed in r2SCAN+rVV10
  FREE ENERGIE OF THE ION-ELECTRON SYSTEM (eV)
  ---------------------------------------------------
  free  energy   TOTEN  =     -1144.92889461 eV
  energy  without entropy=    -1144.92889461  energy(sigma->0) =    -1144.92889461
  in kB      -0.64396    -0.66328    -0.69733     0.02975    -0.04739     0.05422
  external pressure =       -0.67 kB  Pullay stress =        0.00 kB
 VOLUME and BASIS-vectors are now :
 -----------------------------------------------------------------------------
  energy-cutoff  :      600.00
  volume of cell :     1695.29
      direct lattice vectors                 reciprocal lattice vectors
     7.542646914  0.026846214 -0.000700375     0.132474276  0.030049438  0.019135245
    -3.162492704 13.945700425 -0.005828541    -0.000252607  0.071660438  0.026398781
    -0.979828903 -5.936891208 16.106528520     0.000005669  0.000027239  0.062097010
  length of vectors
     7.542694723 14.299788614 17.193807108     0.137180757  0.076368696  0.062097017

VASP's OUTCAR for polymorph S8, relaxed in r2SCAN+D3(BJ)
  FREE ENERGIE OF THE ION-ELECTRON SYSTEM (eV)
  ---------------------------------------------------
  free  energy   TOTEN  =     -1161.97138087 eV
  energy  without entropy=    -1161.97138087  energy(sigma->0) =    -1161.97138087
 Edisp (eV)   -5.90716
  in kB      -0.19894    -0.42253    -0.10861     0.20590     0.11855     0.14970
  external pressure =       -0.24 kB  Pullay stress =        0.00 kB
 VOLUME and BASIS-vectors are now :
 -----------------------------------------------------------------------------
  energy-cutoff  :      600.00
  volume of cell :     1617.46
      direct lattice vectors                 reciprocal lattice vectors
    11.787323287  0.005166787 -0.045245292     0.084877698 -0.048398876  0.005101174
     5.847315752 10.256788729  0.021630448    -0.000191943  0.097687757 -0.038849494
     2.235242116  5.331904514 13.396127034     0.000286984 -0.000321201  0.074728400
  length of vectors
    11.787411255 11.806493316 14.590467182     0.097840160  0.105129529  0.074729641

VASP's OUTCAR for polymorph S8, relaxed in r2SCAN+D4
  FREE ENERGIE OF THE ION-ELECTRON SYSTEM (eV)
  ---------------------------------------------------
  free  energy   TOTEN  =     -1160.82362721 eV
  energy  without entropy=    -1160.82362721  energy(sigma->0) =    -1160.82362721
  Edisp (eV):   -4.65750
  in kB      -0.55477    -0.73857    -0.59278     0.18194     0.13415     0.10707
  external pressure =       -0.63 kB  Pullay stress =        0.00 kB
 VOLUME and BASIS-vectors are now :
 -----------------------------------------------------------------------------
  energy-cutoff  :      600.00
  volume of cell :     1646.86
      direct lattice vectors                 reciprocal lattice vectors
    11.852461489  0.005565258 -0.001142410     0.084393735 -0.048190239  0.004637947
     5.881146099 10.301600285  0.022573232    -0.000049335  0.097184643 -0.038416898
     2.306568319  5.338995413 13.503291201     0.000007222 -0.000166539  0.074120633
  length of vectors
    11.852462850 11.862181815 14.702516883     0.097293947  0.104502226  0.074120820

VASP's OUTCAR for polymorph S8, relaxed in r2SCAN+rVV10
  FREE ENERGIE OF THE ION-ELECTRON SYSTEM (eV)
  ---------------------------------------------------
  free  energy   TOTEN  =     -1145.54498749 eV
  energy  without entropy=    -1145.54498749  energy(sigma->0) =    -1145.54498749
  in kB      -0.52070    -0.84006    -0.48351     0.22482     0.22651     0.00205
  external pressure =       -0.61 kB  Pullay stress =        0.00 kB
 VOLUME and BASIS-vectors are now :
 -----------------------------------------------------------------------------
  energy-cutoff  :      600.00
  volume of cell :     1611.14
      direct lattice vectors                 reciprocal lattice vectors
    11.763202143 -0.027211150 -0.073143046     0.084922040 -0.048667692  0.003820243
     5.854814430 10.217004213  0.009222318    -0.000009639  0.097915852 -0.037977533
     2.375165098  5.196067047 13.396195181     0.000463680 -0.000333133  0.074695065
  length of vectors
    11.763461013 11.775657610 14.563604201     0.097953516  0.105022889  0.074697247

VASP's OUTCAR for polymorph F3, relaxed in r2SCAN+D3(BJ)
  FREE ENERGIE OF THE ION-ELECTRON SYSTEM (eV)
  ---------------------------------------------------
  free  energy   TOTEN  =     -1161.84176996 eV
  energy  without entropy=    -1161.84176996  energy(sigma->0) =    -1161.84176996
 Edisp (eV)   -5.90370
  in kB      -0.53597    -0.60799    -0.16149     0.09637    -0.02511     0.11308
  external pressure =       -0.44 kB  Pullay stress =        0.00 kB
 VOLUME and BASIS-vectors are now :
 -----------------------------------------------------------------------------
  energy-cutoff  :      600.00
  volume of cell :     1619.10
      direct lattice vectors                 reciprocal lattice vectors
    11.736372381  0.000000000 -0.000000000     0.085205204  0.047398890  0.017033610
    -5.715698723 10.274655722  0.000000000    -0.000000000  0.097326862  0.024499260
    -0.804031308 -3.379823090 13.426837357     0.000000000 -0.000000000  0.074477703
  length of vectors
    11.736372381 11.757455596 13.869016976     0.098978409  0.100363000  0.074477703

VASP's OUTCAR for polymorph F3, relaxed in r2SCAN+D4
  FREE ENERGIE OF THE ION-ELECTRON SYSTEM (eV)
  ---------------------------------------------------
  free  energy   TOTEN  =     -1160.68918097 eV
  energy  without entropy=    -1160.68918097  energy(sigma->0) =    -1160.68918097
  Edisp (eV):   -4.65852
  in kB      -0.99446    -1.08848    -0.81321     0.05067    -0.01876     0.20121
  external pressure =       -0.97 kB  Pullay stress =        0.00 kB
 VOLUME and BASIS-vectors are now :
 -----------------------------------------------------------------------------
  energy-cutoff  :      600.00
  volume of cell :     1647.83
      direct lattice vectors                 reciprocal lattice vectors
    11.788091306 -0.004665825  0.021458202     0.084819185  0.047149667  0.016949017
    -5.745546943 10.335102349  0.002122716    -0.000006160  0.096749189  0.024420945
    -0.804743734 -3.413439157 13.522921181    -0.000134590 -0.000090004  0.073917791
  length of vectors
    11.788111760 11.824789839 13.970274751     0.098512204  0.099783707  0.073917969

VASP's OUTCAR for polymorph F3, relaxed in r2SCAN+rVV10
  FREE ENERGIE OF THE ION-ELECTRON SYSTEM (eV)
  ---------------------------------------------------
  free  energy   TOTEN  =     -1145.41397029 eV
  energy  without entropy=    -1145.41397029  energy(sigma->0) =    -1145.41397029
  in kB      -1.08933    -1.12360    -0.82925    -0.03195     0.00558     0.12347
  external pressure =       -1.01 kB  Pullay stress =        0.00 kB
 VOLUME and BASIS-vectors are now :
 -----------------------------------------------------------------------------
  energy-cutoff  :      600.00
  volume of cell :     1613.66
      direct lattice vectors                 reciprocal lattice vectors
    11.711262675  0.027697187  0.045890268     0.085205913  0.047644143  0.017684759
    -5.728358723 10.247936615 -0.009280470    -0.000327762  0.097419909  0.024847351
    -0.869789522 -3.425698074 13.419784998    -0.000291597 -0.000095553  0.074473551
  length of vectors
    11.711385336 11.740288951 13.877412241     0.099210699  0.100539231  0.074474183

VASP's OUTCAR for polymorph S20, relaxed in r2SCAN+D3(BJ)
  FREE ENERGIE OF THE ION-ELECTRON SYSTEM (eV)
  ---------------------------------------------------
  free  energy   TOTEN  =     -1161.19163850 eV
  energy  without entropy=    -1161.19163850  energy(sigma->0) =    -1161.19163850
 Edisp (eV)   -5.47851
  in kB      -0.34619    -0.35223    -0.34280     0.01808    -0.00389    -0.01350
  external pressure =       -0.35 kB  Pullay stress =        0.00 kB
 VOLUME and BASIS-vectors are now :
 -----------------------------------------------------------------------------
  energy-cutoff  :      600.00
  volume of cell :     1708.43
      direct lattice vectors                 reciprocal lattice vectors
     7.577319233  0.021655290 -0.000338015     0.131875630  0.034300966  0.019368520
    -3.615338299 13.897319508  0.004313138    -0.000204180  0.071894250  0.028856090
    -0.687973352 -6.508039801 16.209755472     0.000002804 -0.000018415  0.061683971
  length of vectors
     7.577350185 14.359880888 17.480962841     0.137633127  0.077469341  0.061683974

VASP's OUTCAR for polymorph S20, relaxed in r2SCAN+D4
  FREE ENERGIE OF THE ION-ELECTRON SYSTEM (eV)
  ---------------------------------------------------
  free  energy   TOTEN  =     -1160.16838926 eV
  energy  without entropy=    -1160.16838926  energy(sigma->0) =    -1160.16838926
  Edisp (eV):   -4.37743
  in kB      -0.41534    -0.45342    -0.44938    -0.00220     0.02688    -0.02261
  external pressure =       -0.44 kB  Pullay stress =        0.00 kB
 VOLUME and BASIS-vectors are now :
 -----------------------------------------------------------------------------
  energy-cutoff  :      600.00
  volume of cell :     1735.11
      direct lattice vectors                 reciprocal lattice vectors
     7.603373251  0.027419117  0.000657469     0.131396736  0.033876090  0.019340856
    -3.600754572 13.962384160  0.007053452    -0.000260476  0.071539269  0.028827932
    -0.706281716 -6.581156493 16.325387336    -0.000005179 -0.000032273  0.061241055
  length of vectors
     7.603422719 14.419211306 17.616149588     0.137064804  0.077129660  0.061241064

VASP's OUTCAR for polymorph S20, relaxed in r2SCAN+rVV10
  FREE ENERGIE OF THE ION-ELECTRON SYSTEM (eV)
  ---------------------------------------------------
  free  energy   TOTEN  =     -1144.81325419 eV
  energy  without entropy=    -1144.81325419  energy(sigma->0) =    -1144.81325419
  in kB      -0.45761    -0.45242    -0.44448    -0.00789     0.02315    -0.02303
  external pressure =       -0.45 kB  Pullay stress =        0.00 kB
 VOLUME and BASIS-vectors are now :
 -----------------------------------------------------------------------------
  energy-cutoff  :      600.00
  volume of cell :     1691.29
      direct lattice vectors                 reciprocal lattice vectors
     7.560821799  0.021902041 -0.003925485     0.132170599  0.034542785  0.019080910
    -3.623289031 13.861127489  0.004734573    -0.000193825  0.072083679  0.028863620
    -0.639970963 -6.458392039 16.124817610     0.000032233 -0.000012756  0.062012376
  length of vectors
     7.560854541 14.326866408 17.381890965     0.137936044  0.077647942  0.062012385

VASP's OUTCAR for polymorph S10, relaxed in r2SCAN+D3(BJ)
  FREE ENERGIE OF THE ION-ELECTRON SYSTEM (eV)
  ---------------------------------------------------
  free  energy   TOTEN  =     -1161.29584144 eV
  energy  without entropy=    -1161.29584144  energy(sigma->0) =    -1161.29584144
 Edisp (eV)   -5.43100
  in kB      -0.73669    -0.41608    -0.77077     0.04507     0.08217    -0.07226
  external pressure =       -0.64 kB  Pullay stress =        0.00 kB
 VOLUME and BASIS-vectors are now :
 -----------------------------------------------------------------------------
  energy-cutoff  :      600.00
  volume of cell :     1719.44
      direct lattice vectors                 reciprocal lattice vectors
     7.594148293  0.004425948 -0.003703935     0.131670711  0.032053516  0.018567273
    -3.444798515 14.160767826 -0.017413630    -0.000029679  0.070639390  0.023558363
    -0.956789487 -5.334573612 15.994431927     0.000030460  0.000084330  0.062551706
  length of vectors
     7.594150486 14.573753308 16.887716673     0.136782117  0.074464224  0.062551771

VASP's OUTCAR for polymorph S10, relaxed in r2SCAN+D4
  FREE ENERGIE OF THE ION-ELECTRON SYSTEM (eV)
  ---------------------------------------------------
  free  energy   TOTEN  =     -1160.28154632 eV
  energy  without entropy=    -1160.28154632  energy(sigma->0) =    -1160.28154632
  Edisp (eV):   -4.33817
  in kB      -0.99296    -0.61288    -0.99835     0.04203     0.05725    -0.06404
  external pressure =       -0.87 kB  Pullay stress =        0.00 kB
 VOLUME and BASIS-vectors are now :
 -----------------------------------------------------------------------------
  energy-cutoff  :      600.00
  volume of cell :     1747.60
      direct lattice vectors                 reciprocal lattice vectors
     7.615120866  0.006029554 -0.002093919     0.131297511  0.031876518  0.018444020
    -3.451348020 14.239547538 -0.040869150    -0.000049191  0.070282430  0.023484321
    -0.957145534 -5.390185415 16.129410135     0.000016920  0.000182222  0.062060447
  length of vectors
     7.615123541 14.651900475 17.033147028     0.136364698  0.074102198  0.062060717

VASP's OUTCAR for polymorph S10, relaxed in r2SCAN+rVV10
  FREE ENERGIE OF THE ION-ELECTRON SYSTEM (eV)
  ---------------------------------------------------
  free  energy   TOTEN  =     -1144.92271866 eV
  energy  without entropy=    -1144.92271866  energy(sigma->0) =    -1144.92271866
  in kB      -0.75966    -0.47376    -0.80948     0.06091     0.08788    -0.08555
  external pressure =       -0.68 kB  Pullay stress =        0.00 kB
 VOLUME and BASIS-vectors are now :
 -----------------------------------------------------------------------------
  energy-cutoff  :      600.00
  volume of cell :     1701.72
      direct lattice vectors                 reciprocal lattice vectors
     7.580741853 -0.007225881  0.031215170     0.131866138  0.032203858  0.018886641
    -3.433093566 14.122017280 -0.109847710    -0.000027509  0.070984506  0.023112500
    -1.014817176 -5.187317921 15.930396029    -0.000258578  0.000426370  0.062895442
  length of vectors
     7.580809564 14.533739024 16.784386756     0.137049159  0.074652451  0.062897419

VASP's OUTCAR for polymorph S13, relaxed in r2SCAN+D3(BJ)
  FREE ENERGIE OF THE ION-ELECTRON SYSTEM (eV)
  ---------------------------------------------------
  free  energy   TOTEN  =     -1161.35927974 eV
  energy  without entropy=    -1161.35927974  energy(sigma->0) =    -1161.35927974
 Edisp (eV)   -5.39075
  in kB      -0.29409    -0.02534    -0.35006     0.06041     0.03808     0.01354
  external pressure =       -0.22 kB  Pullay stress =        0.00 kB
 VOLUME and BASIS-vectors are now :
 -----------------------------------------------------------------------------
  energy-cutoff  :      600.00
  volume of cell :     1732.30
      direct lattice vectors                 reciprocal lattice vectors
     7.620512457  0.001152812  0.007722282     0.131200294  0.032755570  0.019264470
    -3.631206154 14.557247600 -0.021574902    -0.000036185  0.068722996  0.025449372
    -0.849351350 -5.785288236 15.621274061    -0.000064908  0.000078722  0.064040891
  length of vectors
     7.620516457 15.003319009 16.679783002     0.136592695  0.073283846  0.064040972

VASP's OUTCAR for polymorph S13, relaxed in r2SCAN+D4
  FREE ENERGIE OF THE ION-ELECTRON SYSTEM (eV)
  ---------------------------------------------------
  free  energy   TOTEN  =     -1160.36087293 eV
  energy  without entropy=    -1160.36087293  energy(sigma->0) =    -1160.36087293
  Edisp (eV):   -4.27505
  in kB      -0.73861    -0.41999    -0.69021     0.01850     0.02321     0.04023
  external pressure =       -0.62 kB  Pullay stress =        0.00 kB
 VOLUME and BASIS-vectors are now :
 -----------------------------------------------------------------------------
  energy-cutoff  :      600.00
  volume of cell :     1774.43
      direct lattice vectors                 reciprocal lattice vectors
     7.654122131  0.005991530  0.029442848     0.130550729  0.032357032  0.018846848
    -3.638003538 14.724718199 -0.079809950    -0.000151201  0.068013689  0.025466449
    -0.812379525 -5.904447895 15.764288813    -0.000244594  0.000283900  0.063528243
  length of vectors
     7.654181104 15.167688203 16.853345876     0.135814852  0.072625235  0.063529348

VASP's OUTCAR for polymorph S13, relaxed in r2SCAN+rVV10
  FREE ENERGIE OF THE ION-ELECTRON SYSTEM (eV)
  ---------------------------------------------------
  free  energy   TOTEN  =     -1144.98020605 eV
  energy  without entropy=    -1144.98020605  energy(sigma->0) =    -1144.98020605
  in kB      -0.60837    -0.36320    -0.74443     0.08500     0.05269     0.04395
  external pressure =       -0.57 kB  Pullay stress =        0.00 kB
 VOLUME and BASIS-vectors are now :
 -----------------------------------------------------------------------------
  energy-cutoff  :      600.00
  volume of cell :     1719.32
      direct lattice vectors                 reciprocal lattice vectors
     7.609685031 -0.010553490  0.036281316     0.131362814  0.032837529  0.019759697
    -3.607527864 14.516379409 -0.141045789    -0.000022621  0.069123541  0.024851146
    -0.945296658 -5.613501364 15.613111039    -0.000305462  0.000548142  0.064227318
  length of vectors
     7.609778839 14.958590253 16.618490294     0.136839095  0.073455047  0.064230383

VASP's OUTCAR for polymorph S17, relaxed in r2SCAN+D3(BJ)
  FREE ENERGIE OF THE ION-ELECTRON SYSTEM (eV)
  ---------------------------------------------------
  free  energy   TOTEN  =     -1161.31497122 eV
  energy  without entropy=    -1161.31497122  energy(sigma->0) =    -1161.31497122
 Edisp (eV)   -5.42048
  in kB      -0.67283    -0.75452    -0.72752    -0.04016    -0.01226     0.01992
  external pressure =       -0.72 kB  Pullay stress =        0.00 kB
 VOLUME and BASIS-vectors are now :
 -----------------------------------------------------------------------------
  energy-cutoff  :      600.00
  volume of cell :     1722.46
      direct lattice vectors                 reciprocal lattice vectors
     7.610529747  0.012134309 -0.006921256     0.131367377  0.030356028  0.020759311
    -3.264825921 14.118531526  0.014888942    -0.000090843  0.070782362  0.024205759
    -1.265321045 -5.480398248 16.021005271     0.000056837 -0.000052667  0.062404529
  length of vectors
     7.610542568 14.491109082 16.979646998     0.136417833  0.074806884  0.062404577

VASP's OUTCAR for polymorph S17, relaxed in r2SCAN+D4
  FREE ENERGIE OF THE ION-ELECTRON SYSTEM (eV)
  ---------------------------------------------------
  free  energy   TOTEN  =     -1160.29223290 eV
  energy  without entropy=    -1160.29223290  energy(sigma->0) =    -1160.29223290
  Edisp (eV):   -4.35207
  in kB      -0.44469    -0.09198    -0.50616     0.00872     0.13540    -0.07430
  external pressure =       -0.35 kB  Pullay stress =        0.00 kB
 VOLUME and BASIS-vectors are now :
 -----------------------------------------------------------------------------
  energy-cutoff  :      600.00
  volume of cell :     1741.89
      direct lattice vectors                 reciprocal lattice vectors
     7.631663450 -0.003566402  0.012920455     0.131012478  0.030475828  0.020552695
    -3.279202945 14.139508881 -0.063093339    -0.000007586  0.070829290  0.024031855
    -1.259979480 -5.484552213 16.164269305    -0.000104751  0.000252105  0.061942218
  length of vectors
     7.631675220 14.514918674 17.115824942     0.136071521  0.074795176  0.061942820

VASP's OUTCAR for polymorph S17, relaxed in r2SCAN+rVV10
  FREE ENERGIE OF THE ION-ELECTRON SYSTEM (eV)
  ---------------------------------------------------
  free  energy   TOTEN  =     -1144.94132082 eV
  energy  without entropy=    -1144.94132082  energy(sigma->0) =    -1144.94132082
  in kB      -0.37524    -0.46425    -0.40557    -0.06172     0.00736     0.04030
  external pressure =       -0.42 kB  Pullay stress =        0.00 kB
 VOLUME and BASIS-vectors are now :
 -----------------------------------------------------------------------------
  energy-cutoff  :      600.00
  volume of cell :     1698.38
      direct lattice vectors                 reciprocal lattice vectors
     7.596455872  0.010179549 -0.008307582     0.131622078  0.030653051  0.020865493
    -3.276311738 14.048456241  0.029086696    -0.000068805  0.071115994  0.024225690
    -1.258971512 -5.417945211 15.901133625     0.000068892 -0.000114072  0.062855185
  length of vectors
     7.596467235 14.425470093 16.845925030     0.136745566  0.075129045  0.062855326

VASP's OUTCAR for polymorph S16, relaxed in r2SCAN+D3(BJ)
  FREE ENERGIE OF THE ION-ELECTRON SYSTEM (eV)
  ---------------------------------------------------
  free  energy   TOTEN  =     -1161.28370908 eV
  energy  without entropy=    -1161.28370908  energy(sigma->0) =    -1161.28370908
 Edisp (eV)   -5.40578
  in kB      -0.32920    -0.46708    -0.43380     0.01118    -0.00219     0.01167
  external pressure =       -0.41 kB  Pullay stress =        0.00 kB
 VOLUME and BASIS-vectors are now :
 -----------------------------------------------------------------------------
  energy-cutoff  :      600.00
  volume of cell :     1728.26
      direct lattice vectors                 reciprocal lattice vectors
     7.671307986  0.011397397 -0.006601333     0.130331676  0.029995412  0.023676077
    -3.234854310 14.036357364  0.024398484    -0.000083715  0.071179746  0.025609769
    -1.584958726 -5.771961677 16.037399090     0.000053775 -0.000095943  0.062325035
  length of vectors
     7.671319293 14.404312054 17.117996534     0.135818360  0.075646702  0.062325132

VASP's OUTCAR for polymorph S16, relaxed in r2SCAN+D4
  FREE ENERGIE OF THE ION-ELECTRON SYSTEM (eV)
  ---------------------------------------------------
  free  energy   TOTEN  =     -1160.27991412 eV
  energy  without entropy=    -1160.27991412  energy(sigma->0) =    -1160.27991412
  Edisp (eV):   -4.32140
  in kB      -0.34156    -0.50264    -0.43229     0.01863    -0.00665    -0.02377
  external pressure =       -0.43 kB  Pullay stress =        0.00 kB
 VOLUME and BASIS-vectors are now :
 -----------------------------------------------------------------------------
  energy-cutoff  :      600.00
  volume of cell :     1756.42
      direct lattice vectors                 reciprocal lattice vectors
     7.693679786  0.012044419  0.000276718     0.129929790  0.029498712  0.023505857
    -3.209412833 14.114931493  0.026633363    -0.000111705  0.070773869  0.025275998
    -1.612374434 -5.772867686 16.157149238    -0.000002041 -0.000117168  0.061850039
  length of vectors
     7.693689219 14.475231643 17.233085160     0.135293938  0.075152039  0.061850150

VASP's OUTCAR for polymorph S16, relaxed in r2SCAN+rVV10
  FREE ENERGIE OF THE ION-ELECTRON SYSTEM (eV)
  ---------------------------------------------------
  free  energy   TOTEN  =     -1144.90023299 eV
  energy  without entropy=    -1144.90023299  energy(sigma->0) =    -1144.90023299
  in kB      -0.94513    -0.22576    -0.91884     0.07573     0.16647    -0.08040
  external pressure =       -0.70 kB  Pullay stress =        0.00 kB
 VOLUME and BASIS-vectors are now :
 -----------------------------------------------------------------------------
  energy-cutoff  :      600.00
  volume of cell :     1710.90
      direct lattice vectors                 reciprocal lattice vectors
     7.668327879 -0.035149183 -0.006959229     0.130564393  0.029775052  0.023566307
    -3.188993303 13.963971126  0.025078537     0.000352174  0.071646254  0.026191957
    -1.554478169 -5.836645508 15.986634059     0.000056284 -0.000099431  0.062521425
  length of vectors
     7.668411593 14.323505047 17.089625558     0.135974208  0.076284522  0.062521530
